# Thermal expansion and heat capacity: NaZn2AsSe, polymorph F3-6

The nominal charges in NaZn2AsSe are Na +1, Zn +2, As -3 and Se -2.

Thermal expansion and heat capacity of polymorph F3-6, from harmonic phonons in the learned potential
| At 300 K | Value | Error bar | The bar covers |
| --- | --- | --- | --- |
| Volume expansion, first order (10⁻⁶/K) | 49.0 | ±6.8 | supercell, mesh and strain; the two theories; the overall force ratio to DFT |
| Volume expansion, quasi-harmonic over volume (10⁻⁶/K) | 54.1 | ±7.5 | the two theories; the fit's range; the overall force ratio to DFT |
| Grüneisen parameter, αBV/Cv | 1.09 | ±0.12 | supercell, mesh and strain; the two theories; the overall force ratio to DFT |
| Cp (J/(K mol of atoms)) | 24.17 | ±0.11 | supercell, mesh and strain; the expansion's bar |
| Vibrational entropy (J/(K mol of atoms)) | 37.70 | ±0.61 | supercell, mesh and strain; the overall force ratio to DFT |
| Static bulk modulus (GPa) | 41.3 | ±2.0 | supercell, mesh and strain; the overall force ratio to DFT |
| Bulk modulus, quasi-harmonic over volume (GPa) | 38.0 | ±2.0 | the fit's range; the overall force ratio to DFT |
| Cp (J/(g K)) | 0.393 | ±0.002 | supercell, mesh and strain; the expansion's bar |
| Debye temperature of the hot limit, from the mean square frequency (K) | 296 | not calculated | nothing |

Linear expansion of F3-6 at 300 K, to first order (10⁻⁶/K)
| Run | Along a | Along b | Along c | Least principal value | Middle | Greatest |
| --- | --- | --- | --- | --- | --- | --- |
| Main | 9.7 | 9.7 | 29.6 | 9.7 | 9.7 | 29.7 |
| Repeated with other settings | 9.8 | 9.8 | 29.0 | 9.8 | 9.8 | 29.2 |

Against temperature
| T (K) | Volume expansion, first order (10⁻⁶/K) | Volume expansion, quasi-harmonic over volume (10⁻⁶/K) | Cp, first order (J/(g K)) | Bulk modulus, quasi-harmonic over volume (GPa) |
| --- | --- | --- | --- | --- |
| 100 | 34.5 | 35.9 | 0.284 | 40.1 |
| 200 | 46.1 | 49.3 | 0.369 | 39.1 |
| 300 | 49.0 | 54.1 | 0.393 | 38.0 |
| 400 | 50.1 | 57.3 | 0.403 | 36.9 |
| 600 | 50.9 | 63.0 | 0.414 | 34.6 |
| 900 | 51.2 | 72.6 | 0.424 | 30.9 |

Sources of the error bar on the first-order volume expansion of F3-6, added in quadrature
| Source | Arithmetic | Change (10⁻⁶/K) |
| --- | --- | --- |
| supercell, mesh and strain | 48.79 − 49.00 | −0.21 |
| the two theories | 54.14 − 49.00 | 5.14 |
| the overall force ratio to DFT | 49.00 × (1.05²/1.01 − 1) | 4.49 |

Limits and warnings
No bar covers anharmonicity beyond the quasi-harmonic level or the functional's error. The test against DFT enters only as overall ratios of the forces in a fixed cell, and strains nothing, so the potential's error can be far over these bars, most of all in the bulk modulus.
For Se in F3-6 43% of the rms force isn't harmonic at 600 K, so that element's motion is rough from there.
No separate long-range electric term is added to the phonons, so the splitting of longitudinal from transverse optical modes is missing at Γ and rough near it.
Values above room temperature assume that the phase survives.

Wall time and hardware
The relaxation and the phonons at rest, under strain and at each volume, with their tests, in the learned potential, for F3-6 (20 atoms in the cell): 22 s on one H100 and 20 CPU cores, both shared with up to five other calculations.
